# Local structure and the atoms' vibrations: Zn4HI7, polymorph S2

The nominal charges in Zn4HI7 are Zn +2, H -1 and I -1.

Local structure and the atoms' vibrations of polymorph S2: near contacts, from the learned potential's harmonic phonons
| Pair | Contacts in the primitive cell | Mean length (Å) | Static variance (Å²) | Thermal σ² at 20 K (Å²) | At 300 K | Range of lengths (Å) | Range of σ² at 300 K |
| --- | --- | --- | --- | --- | --- | --- | --- |
| Zn–H | 4 | 1.654 | 0.0004 | 0.0115 | 0.0119 | 1.633 to 1.674 | 0.0111 to 0.0128 |
| Zn–I | 28 | 2.624 | 0.0001 | 0.0023 | 0.0063 | 2.610 to 2.633 | 0.0060 to 0.0065 |

The atoms' vibrations in S2, where β is the reduced partition function ratio for a nominal isotope one unit heavier than the element's mean mass
| Element | Kinetic energy at 300 K (meV) | Mean force constant (N/m) | 1000 ln β per mass unit at 300 K | At 600 K |
| --- | --- | --- | --- | --- |
| H | 107.34 | 90 | 1320.75 | 450.40 |
| Zn | 40.55 | 98 | 1.03 | 0.27 |
| I | 39.47 | 70 | 0.21 | 0.05 |

Limits and warnings
The motion is harmonic, so the peaks are symmetric. These values have no error bar of their own.
With the force constants interpolated between the supercell's own wave vectors, S2 has imaginary modes down to 0.16i THz, which are left out of any sum that meets them. At q = (−1/5, 0, −1/5) in the conventional cell's reciprocal axes, interpolation gives 0.16i THz, and a supercell that holds that wave vector gives 0.43 THz. So that mode is an artefact of the interpolation.
In S2 43% of the rms force at 600 K isn't harmonic, so its values at that temperature and above are rough.
No separate long-range electric term is added to the phonons, so the splitting of longitudinal from transverse optical modes is missing at Γ and rough near it.
Hydrogen's ln β is rough, since it is first order in a mass that doubles.

Wall time and hardware
The phonons, the pair distributions and the neutron spectra together, in the learned potential, for S2 (24 atoms in the cell): 10 s on one H100 and 20 CPU cores, both shared with up to five other calculations.
